# A comparison of methods: KV12Ag2Au9O36 (part 2 of 2)

The nominal charges in KV12Ag2Au9O36 are K +1, V +5, Ag +1, Au +1 and O -2.

VASP's OUTCAR for polymorph S401, relaxed in r2SCAN+D3(BJ)
  FREE ENERGIE OF THE ION-ELECTRON SYSTEM (eV)
  ---------------------------------------------------
  free  energy   TOTEN  =     -1019.74663563 eV
  energy  without entropy=    -1019.74663563  energy(sigma->0) =    -1019.74663563
 Edisp (eV)   -5.73570
  in kB      -6.45994    -6.48288    -6.46390     0.12748     0.03448     0.06629
  external pressure =       -6.47 kB  Pullay stress =        0.00 kB
 VOLUME and BASIS-vectors are now :
 -----------------------------------------------------------------------------
  energy-cutoff  :      600.00
  volume of cell :      895.44
      direct lattice vectors                 reciprocal lattice vectors
     8.450683985 -0.002737449 -0.004306627     0.118364259  0.058927877  0.022670516
    -4.217009261  8.471036061 -0.001632007     0.000060229  0.118087605  0.043123558
    -0.121714527 -4.569355154 12.512686106     0.000040747  0.000035684  0.079932319
  length of vectors
     8.450685526  9.462643485 13.321453920     0.134151201  0.125715263  0.079932337

VASP's OUTCAR for polymorph S401, relaxed in r2SCAN+D4
  FREE ENERGIE OF THE ION-ELECTRON SYSTEM (eV)
  ---------------------------------------------------
  free  energy   TOTEN  =     -1018.81247681 eV
  energy  without entropy=    -1018.81247681  energy(sigma->0) =    -1018.81247681
  Edisp (eV):   -4.75895
  in kB      -7.50148    -7.44121    -7.43568    -0.04696     0.23639    -0.03451
  external pressure =       -7.46 kB  Pullay stress =        0.00 kB
 VOLUME and BASIS-vectors are now :
 -----------------------------------------------------------------------------
  energy-cutoff  :      600.00
  volume of cell :      903.04
      direct lattice vectors                 reciprocal lattice vectors
     8.510643536 -0.004292262 -0.008220091     0.117551587  0.058927999  0.022714560
    -4.248489961  8.475509184 -0.001235243     0.000101167  0.118044005  0.043104499
    -0.127559357 -4.573620565 12.525407071     0.000077156  0.000050314  0.079856882
  length of vectors
     8.510648588  9.480713286 13.334920276     0.133442256  0.125667797  0.079856936

VASP's OUTCAR for polymorph S401, relaxed in r2SCAN+rVV10
  FREE ENERGIE OF THE ION-ELECTRON SYSTEM (eV)
  ---------------------------------------------------
  free  energy   TOTEN  =      -996.12082373 eV
  energy  without entropy=     -996.12082373  energy(sigma->0) =     -996.12082373
  in kB      -6.49503    -6.76530    -6.70798     0.03634    -0.10938    -0.03751
  external pressure =       -6.66 kB  Pullay stress =        0.00 kB
 VOLUME and BASIS-vectors are now :
 -----------------------------------------------------------------------------
  energy-cutoff  :      600.00
  volume of cell :      885.26
      direct lattice vectors                 reciprocal lattice vectors
     8.344758713  0.020645271 -0.002361030     0.119987105 -0.058873058  0.020324500
     4.162383329  8.489100851  0.017073007    -0.000304132  0.118033332 -0.042812684
     0.107598576  4.542062070 12.521569450     0.000023039 -0.000172038  0.079924400
  length of vectors
     8.344784586  9.454658096 13.320345595     0.135188859  0.125558296  0.079924589

VASP's OUTCAR for polymorph S529, relaxed in r2SCAN+D3(BJ)
  FREE ENERGIE OF THE ION-ELECTRON SYSTEM (eV)
  ---------------------------------------------------
  free  energy   TOTEN  =     -1020.01663794 eV
  energy  without entropy=    -1020.01663794  energy(sigma->0) =    -1020.01663794
 Edisp (eV)   -5.58936
  in kB      -5.48219    -5.31160    -5.45358     0.06832    -0.03030    -0.01401
  external pressure =       -5.42 kB  Pullay stress =        0.00 kB
 VOLUME and BASIS-vectors are now :
 -----------------------------------------------------------------------------
  energy-cutoff  :      600.00
  volume of cell :      918.13
      direct lattice vectors                 reciprocal lattice vectors
     8.538965099  0.003053451  0.002307670     0.117125182 -0.058169533  0.021570789
     4.262418534  8.582011715 -0.001155877    -0.000029244  0.116531127 -0.045982400
     0.147917231  4.944211659 12.529799095    -0.000021574  0.000021463  0.079801525
  length of vectors
     8.538965957  9.582230334 13.470819344     0.132541698  0.125275239  0.079801530

VASP's OUTCAR for polymorph S529, relaxed in r2SCAN+D4
  FREE ENERGIE OF THE ION-ELECTRON SYSTEM (eV)
  ---------------------------------------------------
  free  energy   TOTEN  =     -1019.11876412 eV
  energy  without entropy=    -1019.11876412  energy(sigma->0) =    -1019.11876412
  Edisp (eV):   -4.64425
  in kB      -6.60291    -6.90872    -6.83333     0.02630     0.00655     0.05420
  external pressure =       -6.78 kB  Pullay stress =        0.00 kB
 VOLUME and BASIS-vectors are now :
 -----------------------------------------------------------------------------
  energy-cutoff  :      600.00
  volume of cell :      926.24
      direct lattice vectors                 reciprocal lattice vectors
     8.603302585  0.008681936  0.002854157     0.116286064 -0.058242478  0.021534219
     4.300214580  8.585265932 -0.001293951    -0.000102354  0.116522975 -0.045920284
     0.153088516  4.943964815 12.544996725    -0.000026467  0.000025270  0.079703418
  length of vectors
     8.603307439  9.602012197 13.484923693     0.131826998  0.125244907  0.079703427

VASP's OUTCAR for polymorph S529, relaxed in r2SCAN+rVV10
  FREE ENERGIE OF THE ION-ELECTRON SYSTEM (eV)
  ---------------------------------------------------
  free  energy   TOTEN  =      -996.34218495 eV
  energy  without entropy=     -996.34218495  energy(sigma->0) =     -996.34218495
  in kB      -6.59065    -6.59228    -6.42666     0.03891     0.28087    -0.00071
  external pressure =       -6.54 kB  Pullay stress =        0.00 kB
 VOLUME and BASIS-vectors are now :
 -----------------------------------------------------------------------------
  energy-cutoff  :      600.00
  volume of cell :      911.07
      direct lattice vectors                 reciprocal lattice vectors
     8.475145895 -0.009782321  0.016749768     0.118010751  0.058255356  0.024569714
    -4.237717026  8.593524655 -0.021272873     0.000043770  0.116501878  0.045893017
    -0.172104421 -4.933253095 12.523490941    -0.000157761  0.000119980  0.079895034
  length of vectors
     8.475168092  9.581615946 13.461219535     0.133880151  0.125215249  0.079895280

VASP's OUTCAR for K2V8O21, relaxed in r2SCAN+D3(BJ)
  FREE ENERGIE OF THE ION-ELECTRON SYSTEM (eV)
  ---------------------------------------------------
  free  energy   TOTEN  =      -352.83717793 eV
  energy  without entropy=     -352.83717793  energy(sigma->0) =     -352.83717793
 Edisp (eV)   -2.61471
  in kB      -8.90455    -9.00774    -8.73253     0.00000     0.00000    -0.00425
  external pressure =       -8.88 kB  Pullay stress =        0.00 kB
 VOLUME and BASIS-vectors are now :
 -----------------------------------------------------------------------------
  energy-cutoff  :      600.00
  volume of cell :      390.67
      direct lattice vectors                 reciprocal lattice vectors
    -0.000000000 -3.572977954  0.000000000    -0.067165683 -0.279878581 -0.001458495
    -7.444266308  1.786488977 -0.000528890    -0.134331365 -0.000000000 -0.002916989
     0.318942565  0.000000000-14.687743471     0.000004837 -0.000000000 -0.068083873
  length of vectors
     3.572977954  7.655628257 14.691205963     0.287828727  0.134363033  0.068083873

VASP's OUTCAR for K2V8O21, relaxed in r2SCAN+D4
  FREE ENERGIE OF THE ION-ELECTRON SYSTEM (eV)
  ---------------------------------------------------
  free  energy   TOTEN  =      -352.23251957 eV
  energy  without entropy=     -352.23251957  energy(sigma->0) =     -352.23251957
  Edisp (eV):   -2.00086
  in kB      -8.86450    -9.28802    -9.12629     0.00000     0.00000     0.06177
  external pressure =       -9.09 kB  Pullay stress =        0.00 kB
 VOLUME and BASIS-vectors are now :
 -----------------------------------------------------------------------------
  energy-cutoff  :      600.00
  volume of cell :      392.40
      direct lattice vectors                 reciprocal lattice vectors
    -0.000000000 -3.573363293  0.000000000    -0.066985589 -0.279848400 -0.001459768
    -7.464289329  1.786681647 -0.000125333    -0.133971178 -0.000000000 -0.002919537
     0.320600065  0.000000000-14.711637423     0.000001141 -0.000000000 -0.067973374
  length of vectors
     3.573363293  7.675144723 14.715130311     0.287757410  0.134002986  0.067973374

VASP's OUTCAR for K2V8O21, relaxed in r2SCAN+rVV10
  FREE ENERGIE OF THE ION-ELECTRON SYSTEM (eV)
  ---------------------------------------------------
  free  energy   TOTEN  =      -342.99389242 eV
  energy  without entropy=     -342.99389242  energy(sigma->0) =     -342.99389242
  in kB      -9.19893    -9.14675    -8.97468     0.00000    -0.00000     0.02462
  external pressure =       -9.11 kB  Pullay stress =        0.00 kB
 VOLUME and BASIS-vectors are now :
 -----------------------------------------------------------------------------
  energy-cutoff  :      600.00
  volume of cell :      389.75
      direct lattice vectors                 reciprocal lattice vectors
    -0.000000000 -3.572354423 -0.000000000    -0.067262986 -0.279927432 -0.001498329
    -7.433425080  1.786177212 -0.003758724    -0.134525972  0.000000000 -0.002996657
     0.326943265 -0.000000000-14.677139732     0.000034451  0.000000000 -0.068132399
  length of vectors
     3.572354423  7.645014819 14.680780723     0.287899152  0.134559344  0.068132407

VASP's OUTCAR for V2O5, relaxed in r2SCAN+D3(BJ)
  FREE ENERGIE OF THE ION-ELECTRON SYSTEM (eV)
  ---------------------------------------------------
  free  energy   TOTEN  =      -160.37070071 eV
  energy  without entropy=     -160.37070071  energy(sigma->0) =     -160.37070071
 Edisp (eV)   -1.11685
  in kB     -10.75693   -10.79320   -10.47254     0.00000     0.00000     0.00000
  external pressure =      -10.67 kB  Pullay stress =        0.00 kB
 VOLUME and BASIS-vectors are now :
 -----------------------------------------------------------------------------
  energy-cutoff  :      600.00
  volume of cell :      174.30
      direct lattice vectors                 reciprocal lattice vectors
    -3.535457464  0.000000000  0.000000000    -0.282848828 -0.000000000 -0.000000000
     0.000000000  0.000000000 -4.272019613    -0.000000000 -0.000000000 -0.234081322
     0.000000000-11.540057285  0.000000000    -0.000000000 -0.086654682 -0.000000000
  length of vectors
     3.535457464  4.272019613 11.540057285     0.282848828  0.234081322  0.086654682

VASP's OUTCAR for V2O5, relaxed in r2SCAN+D4
  FREE ENERGIE OF THE ION-ELECTRON SYSTEM (eV)
  ---------------------------------------------------
  free  energy   TOTEN  =      -160.18662786 eV
  energy  without entropy=     -160.18662786  energy(sigma->0) =     -160.18662786
  Edisp (eV):   -0.93159
  in kB      -9.80468    -9.83110    -9.39357     0.00000     0.00000     0.00000
  external pressure =       -9.68 kB  Pullay stress =        0.00 kB
 VOLUME and BASIS-vectors are now :
 -----------------------------------------------------------------------------
  energy-cutoff  :      600.00
  volume of cell :      174.53
      direct lattice vectors                 reciprocal lattice vectors
    -3.535677028  0.000000000  0.000000000    -0.282831263 -0.000000000 -0.000000000
     0.000000000  0.000000000 -4.277098504    -0.000000000 -0.000000000 -0.233803360
     0.000000000-11.541004348  0.000000000    -0.000000000 -0.086647572 -0.000000000
  length of vectors
     3.535677028  4.277098504 11.541004348     0.282831263  0.233803360  0.086647572

VASP's OUTCAR for V2O5, relaxed in r2SCAN+rVV10
  FREE ENERGIE OF THE ION-ELECTRON SYSTEM (eV)
  ---------------------------------------------------
  free  energy   TOTEN  =      -155.91187019 eV
  energy  without entropy=     -155.91187019  energy(sigma->0) =     -155.91187019
  in kB      -9.91211    -9.10927    -9.16859     0.00000     0.00000     0.00000
  external pressure =       -9.40 kB  Pullay stress =        0.00 kB
 VOLUME and BASIS-vectors are now :
 -----------------------------------------------------------------------------
  energy-cutoff  :      600.00
  volume of cell :      172.72
      direct lattice vectors                 reciprocal lattice vectors
    -3.536373635  0.000000000  0.000000000    -0.282775550 -0.000000000 -0.000000000
     0.000000000  0.000000000 -4.224682491    -0.000000000 -0.000000000 -0.236704179
     0.000000000-11.560731259  0.000000000    -0.000000000 -0.086499719 -0.000000000
  length of vectors
     3.536373635  4.224682491 11.560731259     0.282775550  0.236704179  0.086499719

VASP's OUTCAR for V3AgO8, relaxed in r2SCAN+D3(BJ)
  FREE ENERGIE OF THE ION-ELECTRON SYSTEM (eV)
  ---------------------------------------------------
  free  energy   TOTEN  =      -287.42042345 eV
  energy  without entropy=     -287.42042345  energy(sigma->0) =     -287.42042345
 Edisp (eV)   -2.21768
  in kB     -10.13595   -10.48686    -9.50650     0.16194     0.02868    -0.09832
  external pressure =      -10.04 kB  Pullay stress =        0.00 kB
 VOLUME and BASIS-vectors are now :
 -----------------------------------------------------------------------------
  energy-cutoff  :      600.00
  volume of cell :      292.64
      direct lattice vectors                 reciprocal lattice vectors
     3.553962601 -0.001263075 -0.000144332     0.281375877 -0.000493803 -0.000237038
     0.012491603  7.121654240 -0.007841378     0.000048139  0.140369343 -0.043037450
     0.015956019  3.543745276 11.558165401     0.000003546  0.000095224  0.086489720
  length of vectors
     3.553962829  7.121669512 12.089233748     0.281376410  0.146818857  0.086489773

VASP's OUTCAR for V3AgO8, relaxed in r2SCAN+D4
  FREE ENERGIE OF THE ION-ELECTRON SYSTEM (eV)
  ---------------------------------------------------
  free  energy   TOTEN  =      -287.09488830 eV
  energy  without entropy=     -287.09488830  energy(sigma->0) =     -287.09488830
  Edisp (eV):   -1.88422
  in kB     -10.12799   -10.52512    -9.96779     0.20289    -0.06889    -0.15097
  external pressure =      -10.21 kB  Pullay stress =        0.00 kB
 VOLUME and BASIS-vectors are now :
 -----------------------------------------------------------------------------
  energy-cutoff  :      600.00
  volume of cell :      294.05
      direct lattice vectors                 reciprocal lattice vectors
     3.554295148 -0.001139289 -0.000168470     0.281349564 -0.000501387 -0.000234831
     0.012739423  7.151172868 -0.005439030     0.000042772  0.139804374 -0.043060695
     0.016002205  3.562413524 11.566039034     0.000004118  0.000065737  0.086439770
  length of vectors
     3.554295335  7.151186284 12.102243806     0.281350108  0.146285639  0.086439795

VASP's OUTCAR for V3AgO8, relaxed in r2SCAN+rVV10
  FREE ENERGIE OF THE ION-ELECTRON SYSTEM (eV)
  ---------------------------------------------------
  free  energy   TOTEN  =      -279.07014246 eV
  energy  without entropy=     -279.07014246  energy(sigma->0) =     -279.07014246
  in kB     -10.29262   -10.95949   -11.41793     0.28050     0.47130     0.16109
  external pressure =      -10.89 kB  Pullay stress =        0.00 kB
 VOLUME and BASIS-vectors are now :
 -----------------------------------------------------------------------------
  energy-cutoff  :      600.00
  volume of cell :      290.87
      direct lattice vectors                 reciprocal lattice vectors
     3.554632226 -0.001611411 -0.002502579     0.281322761 -0.000725056  0.000047695
     0.018232972  7.076027966  0.024522036     0.000034001  0.141470453 -0.042798317
     0.007063490  3.502159346 11.576443812     0.000060744 -0.000299829  0.086472982
  length of vectors
     3.554633473  7.076093947 12.094594714     0.281323699  0.147802524  0.086473523

VASP's OUTCAR for Au2O3, relaxed in r2SCAN+D3(BJ)
  FREE ENERGIE OF THE ION-ELECTRON SYSTEM (eV)
  ---------------------------------------------------
  free  energy   TOTEN  =      -238.21270625 eV
  energy  without entropy=     -238.21270625  energy(sigma->0) =     -238.21270625
 Edisp (eV)   -1.22039
  in kB      -1.96303    -1.86014    -1.70227     0.00000     0.00000     0.00000
  external pressure =       -1.84 kB  Pullay stress =        0.00 kB
 VOLUME and BASIS-vectors are now :
 -----------------------------------------------------------------------------
  energy-cutoff  :      600.00
  volume of cell :      130.57
      direct lattice vectors                 reciprocal lattice vectors
     0.000000000 -0.000000000  3.861052132    -0.094985338 -0.077830221  0.258996762
    -5.263970340  0.000000000 -1.930526066    -0.189970675  0.000000000  0.000000000
    -0.000000000 -6.424239768 -1.930526066     0.000000000 -0.155660442  0.000000000
  length of vectors
     3.861052132  5.606809666  6.708039020     0.286634053  0.189970675  0.155660442

VASP's OUTCAR for Au2O3, relaxed in r2SCAN+D4
  FREE ENERGIE OF THE ION-ELECTRON SYSTEM (eV)
  ---------------------------------------------------
  free  energy   TOTEN  =      -238.06702870 eV
  energy  without entropy=     -238.06702870  energy(sigma->0) =     -238.06702870
  Edisp (eV):   -1.07128
  in kB      -1.95048    -1.83685    -1.54966     0.00000     0.00000     0.00000
  external pressure =       -1.78 kB  Pullay stress =        0.00 kB
 VOLUME and BASIS-vectors are now :
 -----------------------------------------------------------------------------
  energy-cutoff  :      600.00
  volume of cell :      130.96
      direct lattice vectors                 reciprocal lattice vectors
     0.000000000 -0.000000000  3.869915907    -0.094953326 -0.077801427  0.258403548
    -5.265744974  0.000000000 -1.934957953    -0.189906652  0.000000000  0.000000000
    -0.000000000 -6.426617354 -1.934957953     0.000000000 -0.155602854  0.000000000
  length of vectors
     3.869915907  5.610002889  6.711592426     0.286079691  0.189906652  0.155602854

VASP's OUTCAR for Au2O3, relaxed in r2SCAN+rVV10
  FREE ENERGIE OF THE ION-ELECTRON SYSTEM (eV)
  ---------------------------------------------------
  free  energy   TOTEN  =      -233.91463163 eV
  energy  without entropy=     -233.91463163  energy(sigma->0) =     -233.91463163
  in kB      -2.76294    -2.80315    -3.05366     0.00000     0.00000     0.00000
  external pressure =       -2.87 kB  Pullay stress =        0.00 kB
 VOLUME and BASIS-vectors are now :
 -----------------------------------------------------------------------------
  energy-cutoff  :      600.00
  volume of cell :      130.12
      direct lattice vectors                 reciprocal lattice vectors
    -0.000000000  0.000000000  3.845913965    -0.094946532 -0.077823280  0.260016217
    -5.266121754 -0.000000000 -1.922956983    -0.189893065  0.000000000  0.000000000
     0.000000000 -6.424812764 -1.922956983     0.000000000 -0.155646559  0.000000000
  length of vectors
     3.845913965  5.606228847  6.706413543     0.287540849  0.189893065  0.155646559

VASP's OUTCAR for Au, relaxed in r2SCAN+D3(BJ)
  FREE ENERGIE OF THE ION-ELECTRON SYSTEM (eV)
  ---------------------------------------------------
  free  energy   TOTEN  =       -50.19988964 eV
  energy  without entropy=      -50.19871625  energy(sigma->0) =      -50.19930294
 Edisp (eV)   -0.31225
  in kB      -0.00348    -0.00348    -0.00348     0.00000    -0.00000    -0.00000
  external pressure =       -0.00 kB  Pullay stress =        0.00 kB
 VOLUME and BASIS-vectors are now :
 -----------------------------------------------------------------------------
  energy-cutoff  :      600.00
  volume of cell :       17.21
      direct lattice vectors                 reciprocal lattice vectors
     0.000000000  2.049154657  2.049154657    -0.244003057  0.244003057  0.244003057
     2.049154657  0.000000000  2.049154657     0.244003057 -0.244003057  0.244003057
     2.049154657  2.049154657  0.000000000     0.244003057  0.244003057 -0.244003057
  length of vectors
     2.897942307  2.897942307  2.897942307     0.422625691  0.422625691  0.422625691

VASP's OUTCAR for Au, relaxed in r2SCAN+D4
  FREE ENERGIE OF THE ION-ELECTRON SYSTEM (eV)
  ---------------------------------------------------
  free  energy   TOTEN  =       -50.11565613 eV
  energy  without entropy=      -50.11439969  energy(sigma->0) =      -50.11502791
  Edisp (eV):   -0.22613
  in kB       0.04074     0.04074     0.04074    -0.00000    -0.00000     0.00000
  external pressure =        0.04 kB  Pullay stress =        0.00 kB
 VOLUME and BASIS-vectors are now :
 -----------------------------------------------------------------------------
  energy-cutoff  :      600.00
  volume of cell :       17.33
      direct lattice vectors                 reciprocal lattice vectors
    -0.000000000  2.053960761  2.053960761    -0.243432109  0.243432109  0.243432109
     2.053960761  0.000000000  2.053960761     0.243432109 -0.243432109  0.243432109
     2.053960761  2.053960761  0.000000000     0.243432109  0.243432109 -0.243432109
  length of vectors
     2.904739165  2.904739165  2.904739165     0.421636781  0.421636781  0.421636781

VASP's OUTCAR for Au, relaxed in r2SCAN+rVV10
  FREE ENERGIE OF THE ION-ELECTRON SYSTEM (eV)
  ---------------------------------------------------
  free  energy   TOTEN  =       -49.42732937 eV
  energy  without entropy=      -49.42616347  energy(sigma->0) =      -49.42674642
  in kB      -0.28721    -0.28721    -0.28721    -0.00000    -0.00000    -0.00000
  external pressure =       -0.29 kB  Pullay stress =        0.00 kB
 VOLUME and BASIS-vectors are now :
 -----------------------------------------------------------------------------
  energy-cutoff  :      600.00
  volume of cell :       17.27
      direct lattice vectors                 reciprocal lattice vectors
    -0.000000000  2.051378530  2.051378530    -0.243738536  0.243738536  0.243738536
     2.051378530  0.000000000  2.051378530     0.243738536 -0.243738536  0.243738536
     2.051378530  2.051378530  0.000000000     0.243738536  0.243738536 -0.243738536
  length of vectors
     2.901087338  2.901087338  2.901087338     0.422167528  0.422167528  0.422167528

VASP's OUTCAR for O2 gas, relaxed in r2SCAN+D3(BJ)
  FREE ENERGIE OF THE ION-ELECTRON SYSTEM (eV)
  ---------------------------------------------------
  free  energy   TOTEN  =       -12.04109065 eV
  energy  without entropy=      -12.04109065  energy(sigma->0) =      -12.04109065
 Edisp (eV)   -0.00177
  in kB      -0.04021    -0.03440    -0.06163    -0.00006    -0.00224     0.00125
  external pressure =       -0.05 kB  Pullay stress =        0.00 kB
 VOLUME and BASIS-vectors are now :
 -----------------------------------------------------------------------------
  energy-cutoff  :      600.00
  volume of cell :     1634.34
      direct lattice vectors                 reciprocal lattice vectors
    11.284980000 -0.000000000 -0.000000000     0.088613360 -0.000000000 -0.000000000
     0.000000000 11.338940000  0.000000000     0.000000000  0.088191665 -0.000000000
     0.000000000  0.000000000 12.772320000    -0.000000000 -0.000000000  0.078294311
  length of vectors
    11.284980000 11.338940000 12.772320000     0.088613360  0.088191665  0.078294311

VASP's OUTCAR for O2 gas, relaxed in r2SCAN+D4
  FREE ENERGIE OF THE ION-ELECTRON SYSTEM (eV)
  ---------------------------------------------------
  free  energy   TOTEN  =       -12.04110096 eV
  energy  without entropy=      -12.04110096  energy(sigma->0) =      -12.04110096
  Edisp (eV):   -0.00178
  in kB      -0.04021    -0.03439    -0.06167    -0.00006    -0.00224     0.00124
  external pressure =       -0.05 kB  Pullay stress =        0.00 kB
 VOLUME and BASIS-vectors are now :
 -----------------------------------------------------------------------------
  energy-cutoff  :      600.00
  volume of cell :     1634.34
      direct lattice vectors                 reciprocal lattice vectors
    11.284980000 -0.000000000 -0.000000000     0.088613360 -0.000000000 -0.000000000
     0.000000000 11.338940000  0.000000000     0.000000000  0.088191665 -0.000000000
     0.000000000  0.000000000 12.772320000    -0.000000000 -0.000000000  0.078294311
  length of vectors
    11.284980000 11.338940000 12.772320000     0.088613360  0.088191665  0.078294311

VASP's OUTCAR for O2 gas, relaxed in r2SCAN+rVV10
  FREE ENERGIE OF THE ION-ELECTRON SYSTEM (eV)
  ---------------------------------------------------
  free  energy   TOTEN  =       -11.51831383 eV
  energy  without entropy=      -11.51831383  energy(sigma->0) =      -11.51831383
  in kB      -0.04052    -0.03480    -0.06120    -0.00007    -0.00222     0.00103
  external pressure =       -0.05 kB  Pullay stress =        0.00 kB
 VOLUME and BASIS-vectors are now :
 -----------------------------------------------------------------------------
  energy-cutoff  :      600.00
  volume of cell :     1634.34
      direct lattice vectors                 reciprocal lattice vectors
    11.284980000 -0.000000000 -0.000000000     0.088613360 -0.000000000 -0.000000000
     0.000000000 11.338940000  0.000000000     0.000000000  0.088191665 -0.000000000
     0.000000000  0.000000000 12.772320000     0.000000000 -0.000000000  0.078294311
  length of vectors
    11.284980000 11.338940000 12.772320000     0.088613360  0.088191665  0.078294311

VASP's OUTCAR for KV3O8, relaxed in r2SCAN+D3(BJ)
  FREE ENERGIE OF THE ION-ELECTRON SYSTEM (eV)
  ---------------------------------------------------
  free  energy   TOTEN  =      -272.63871977 eV
  energy  without entropy=     -272.63871977  energy(sigma->0) =     -272.63871977
 Edisp (eV)   -2.01618
  in kB      -9.94050    -9.93314    -9.28119     0.00000     0.00000    -0.06603
  external pressure =       -9.72 kB  Pullay stress =        0.00 kB
 VOLUME and BASIS-vectors are now :
 -----------------------------------------------------------------------------
  energy-cutoff  :      600.00
  volume of cell :      309.54
      direct lattice vectors                 reciprocal lattice vectors
    -4.970154759 -0.000000000  0.011577795    -0.201259911 -0.000000000 -0.025298656
     0.943395927  0.000000000 -7.505053974    -0.000310477 -0.000000000 -0.133282573
     0.000000000 -8.300725350  0.000000000     0.000000000 -0.120471400  0.000000000
  length of vectors
     4.970168244  7.564114689  8.300725350     0.202843717  0.133282934  0.120471400

VASP's OUTCAR for KV3O8, relaxed in r2SCAN+D4
  FREE ENERGIE OF THE ION-ELECTRON SYSTEM (eV)
  ---------------------------------------------------
  free  energy   TOTEN  =      -272.11960646 eV
  energy  without entropy=     -272.11960646  energy(sigma->0) =     -272.11960646
  Edisp (eV):   -1.48206
  in kB      -8.43991    -8.59471    -8.36243     0.00000     0.00000    -0.18705
  external pressure =       -8.47 kB  Pullay stress =        0.00 kB
 VOLUME and BASIS-vectors are now :
 -----------------------------------------------------------------------------
  energy-cutoff  :      600.00
  volume of cell :      312.67
      direct lattice vectors                 reciprocal lattice vectors
    -4.979259588 -0.000000000  0.029377408    -0.200985795 -0.000000000 -0.025885366
     0.971916989  0.000000000 -7.546406994    -0.000782418 -0.000000000 -0.132614163
     0.000000000 -8.327463808  0.000000000     0.000000000 -0.120084581  0.000000000
  length of vectors
     4.979346250  7.608737159  8.327463808     0.202645853  0.132616471  0.120084581

VASP's OUTCAR for KV3O8, relaxed in r2SCAN+rVV10
  FREE ENERGIE OF THE ION-ELECTRON SYSTEM (eV)
  ---------------------------------------------------
  free  energy   TOTEN  =      -264.98936555 eV
  energy  without entropy=     -264.98936555  energy(sigma->0) =     -264.98936555
  in kB      -8.25688    -8.21939    -8.56770     0.00000     0.00000     0.03427
  external pressure =       -8.35 kB  Pullay stress =        0.00 kB
 VOLUME and BASIS-vectors are now :
 -----------------------------------------------------------------------------
  energy-cutoff  :      600.00
  volume of cell :      306.55
      direct lattice vectors                 reciprocal lattice vectors
    -4.958651554  0.000000000  0.019969740    -0.201764857  0.000000000 -0.024117698
     0.893709368 -0.000000000 -7.476631751    -0.000538905  0.000000000 -0.133814485
    -0.000000000 -8.272558109  0.000000000     0.000000000 -0.120881593  0.000000000
  length of vectors
     4.958691765  7.529856491  8.272558109     0.203201184  0.133815570  0.120881593

VASP's OUTCAR for V12Ag5O32, relaxed in r2SCAN+D3(BJ)
  FREE ENERGIE OF THE ION-ELECTRON SYSTEM (eV)
  ---------------------------------------------------
  free  energy   TOTEN  =      -594.33448777 eV
  energy  without entropy=     -594.31949431  energy(sigma->0) =     -594.32699104
 Edisp (eV)   -4.67779
  in kB      -9.23668    -9.64163    -9.46185     0.00000    -0.00000    -0.04274
  external pressure =       -9.45 kB  Pullay stress =        0.00 kB
 VOLUME and BASIS-vectors are now :
 -----------------------------------------------------------------------------
  energy-cutoff  :      600.00
  volume of cell :      604.82
      direct lattice vectors                 reciprocal lattice vectors
     0.000000000 -7.149172971 -0.000000000    -0.068037906 -0.139876319 -0.021508771
    -7.345551044  3.574586486 -0.010418389    -0.136075812  0.000000000 -0.043017541
     3.639298281 -0.000000000-11.512058975     0.000123148  0.000000000 -0.086826503
  length of vectors
     7.149172971  8.169142992 12.073607324     0.157026012  0.142713474  0.086826591

VASP's OUTCAR for V12Ag5O32, relaxed in r2SCAN+D4
  FREE ENERGIE OF THE ION-ELECTRON SYSTEM (eV)
  ---------------------------------------------------
  free  energy   TOTEN  =      -593.63140124 eV
  energy  without entropy=     -593.61635341  energy(sigma->0) =     -593.62387732
  Edisp (eV):   -3.96417
  in kB      -9.45144    -9.85513    -9.66030     0.00000    -0.00000     0.03666
  external pressure =       -9.66 kB  Pullay stress =        0.00 kB
 VOLUME and BASIS-vectors are now :
 -----------------------------------------------------------------------------
  energy-cutoff  :      600.00
  volume of cell :      606.55
      direct lattice vectors                 reciprocal lattice vectors
     0.000000000 -7.150078468 -0.000000000    -0.067922901 -0.139858605 -0.021526548
    -7.359217092  3.575039234 -0.006532705    -0.135845802  0.000000000 -0.043053097
     3.652220601 -0.000000000-11.523882695     0.000077009  0.000000000 -0.086751902
  length of vectors
     7.150078468  8.181627247 12.088779412     0.156962869  0.142504916  0.086751937

VASP's OUTCAR for V12Ag5O32, relaxed in r2SCAN+rVV10
  FREE ENERGIE OF THE ION-ELECTRON SYSTEM (eV)
  ---------------------------------------------------
  free  energy   TOTEN  =      -576.83127782 eV
  energy  without entropy=     -576.81608012  energy(sigma->0) =     -576.82367897
  in kB      -8.96230    -9.60628    -8.93250     0.00000    -0.00000     0.09493
  external pressure =       -9.17 kB  Pullay stress =        0.00 kB
 VOLUME and BASIS-vectors are now :
 -----------------------------------------------------------------------------
  energy-cutoff  :      600.00
  volume of cell :      601.36
      direct lattice vectors                 reciprocal lattice vectors
     0.000000000 -7.151805345 -0.000000000    -0.068309269 -0.139824835 -0.022020388
    -7.305897897  3.575902673 -0.042663043    -0.136618538  0.000000000 -0.044040775
     3.703182145 -0.000000000-11.487611804     0.000507378  0.000000000 -0.086886735
  length of vectors
     7.151805345  8.134189827 12.069746598     0.157168820  0.143541683  0.086888217

VASP's OUTCAR for V6AgO15, relaxed in r2SCAN+D3(BJ)
  FREE ENERGIE OF THE ION-ELECTRON SYSTEM (eV)
  ---------------------------------------------------
  free  energy   TOTEN  =      -260.46510746 eV
  energy  without entropy=     -260.45238378  energy(sigma->0) =     -260.45874562
 Edisp (eV)   -2.04928
  in kB     -10.34154   -11.65105   -10.14910     0.00000    -0.00000    -0.25929
  external pressure =      -10.71 kB  Pullay stress =        0.00 kB
 VOLUME and BASIS-vectors are now :
 -----------------------------------------------------------------------------
  energy-cutoff  :      600.00
  volume of cell :      256.52
      direct lattice vectors                 reciprocal lattice vectors
     0.000000000 -3.586544656 -0.000000000    -0.065529942 -0.278819894 -0.024281802
    -7.627175055  1.793272328 -0.007893075    -0.131059885 -0.000000000 -0.048563604
     3.473390688 -0.000000000 -9.373731475     0.000110358  0.000000000 -0.106640209
  length of vectors
     3.586544656  7.835157131  9.996563642     0.287444451  0.139768083  0.106640266

VASP's OUTCAR for V6AgO15, relaxed in r2SCAN+D4
  FREE ENERGIE OF THE ION-ELECTRON SYSTEM (eV)
  ---------------------------------------------------
  free  energy   TOTEN  =      -260.12438618 eV
  energy  without entropy=     -260.11144226  energy(sigma->0) =     -260.11791422
  Edisp (eV):   -1.70510
  in kB     -10.58194   -11.98930   -10.26255    -0.00000    -0.00000    -0.19324
  external pressure =      -10.94 kB  Pullay stress =        0.00 kB
 VOLUME and BASIS-vectors are now :
 -----------------------------------------------------------------------------
  energy-cutoff  :      600.00
  volume of cell :      257.00
      direct lattice vectors                 reciprocal lattice vectors
    -0.000000000 -3.585563587 -0.000000000    -0.065470355 -0.278896183 -0.024243027
    -7.633796440  1.792781793 -0.008770930    -0.130940711  0.000000000 -0.048486055
     3.475331908  0.000000000 -9.385429139     0.000122368  0.000000000 -0.106502827
  length of vectors
     3.585563587  7.841491668 10.008207231     0.287501605  0.139629393  0.106502897

VASP's OUTCAR for V6AgO15, relaxed in r2SCAN+rVV10
  FREE ENERGIE OF THE ION-ELECTRON SYSTEM (eV)
  ---------------------------------------------------
  free  energy   TOTEN  =      -253.09658089 eV
  energy  without entropy=     -253.08450946  energy(sigma->0) =     -253.09054517
  in kB     -10.25600   -10.51484   -10.24154     0.00000     0.00000     0.00965
  external pressure =      -10.34 kB  Pullay stress =        0.00 kB
 VOLUME and BASIS-vectors are now :
 -----------------------------------------------------------------------------
  energy-cutoff  :      600.00
  volume of cell :      255.35
      direct lattice vectors                 reciprocal lattice vectors
    -0.000000000 -3.587388320  0.000000000    -0.065809138 -0.278754322 -0.024381373
    -7.597291893  1.793694160 -0.001179848    -0.131618277 -0.000000000 -0.048762746
     3.470932950  0.000000000 -9.368590889     0.000016576 -0.000000000 -0.106733497
  length of vectors
     3.587388320  7.806163221  9.990889389     0.287453068  0.140360878  0.106733498
